# A search for the first reaction for F1-4: Cs5NaSb2O8

Its self-consistent runs, the preliminary ones and those for corrections included. Energies and band edges depend on the cutoff and k-points, and different programs and functionals share no zero
| Program | Functional | Cutoff (eV) | Cell | Å³/atom | k-points | Energy (eV) | Pressure (GPa) | Largest force (eV/Å) |
| --- | --- | --- | --- | --- | --- | --- | --- | --- |
| VASP | r2scan+rvv10 (spin) | 500 | Cs12Sb4O16 | 25.550 | 5 | −564.87356 |  | 0.0951 |
| VASP | r2scan+rvv10 | 600 | Cs12Sb4O16 | 24.922 | 3 | −564.91133 | −0.054 | 0.0094 |
| VASP | r2scan+rvv10 | 600 | Cs12Sb4O16 | 24.922 | 12 | −564.92032 | −0.058 | 0.0087 |
| VASP | r2scan+rvv10 (spin) | 500 | Na6Sb2O8 | 12.112 | 14 | −146.60357 |  | 0.0642 |
| VASP | r2scan+rvv10 | 600 | Na6Sb2O8 | 11.930 | 8 | −146.61776 | −0.022 | 0.0168 |
| VASP | r2scan+rvv10 | 600 | Na6Sb2O8 | 11.930 | 40 | −146.62027 | −0.018 | 0.0121 |
| VASP | r2scan+rvv10 (spin) | 500 | Cs1O2 | 22.734 | 12 | −40.73597 |  | 0.0691 |
| VASP | r2scan+rvv10 (spin) | 600 | Cs1O2 | 22.400 | 18 | −40.72483 | 0.017 | 0.0046 |
| VASP | r2scan+rvv10 | 500 | Cs1O2 | 22.400 | 27 | −40.38869 |  | 0.0601 |
| VASP | r2scan+rvv10 (spin) | 500 | Cs1O2 | 22.400 | 27 | −40.72696 |  | 0.0021 |
| VASP | r2scan+rvv10 (spin) | 500 | Cs2O4 | 22.400 | 18 | −81.26312 |  | 0.0177 |
| VASP | r2scan+rvv10 (spin) | 500 | Cs2O4 | 22.400 | 26 | −81.50609 |  | 0.1268 |
| VASP | r2scan+rvv10 (spin) | 500 | Cs1O2 | 22.400 | 30 | −40.72751 |  | 0.0010 |
| VASP | r2scan+rvv10 (spin) | 500 | Cs2O4 | 22.400 | 34 | −81.37320 |  | 0.0496 |
| VASP | r2scan+rvv10 (spin) | 600 | Cs2O4 | 23.198 | 12 | −81.54373 | 0.004 | 0.0004 |
| VASP | r2scan+rvv10 (spin) | 600 | Cs2O4 | 23.198 | 34 | −81.54178 | −0.036 | 0.0012 |
| VASP | r2scan+rvv10 (spin) | 500 | Cs8Na4Sb12O36 | 15.364 | 4 | −842.33531 |  | 0.0736 |
| VASP | r2scan+rvv10 | 600 | Cs8Na4Sb12O36 | 15.153 | 2 | −842.37793 | 0.029 | 0.0109 |
| VASP | r2scan+rvv10 | 600 | Cs8Na4Sb12O36 | 15.153 | 4 | −842.39446 | 0.076 | 0.0135 |
| VASP | r2scan+rvv10 (spin) | 500 | Cs1O2 | 19.761 | 24 | −40.75434 |  | 0.2097 |
| VASP | r2scan+rvv10 (spin) | 600 | Cs1O2 | 20.063 | 32 | −40.76692 | 0.041 | 0.0097 |
| VASP | r2scan+rvv10 | 500 | Cs1O2 | 20.063 | 48 | −40.46532 |  | 0.0259 |
| VASP | r2scan+rvv10 (spin) | 500 | Cs1O2 | 20.063 | 48 | −40.76572 |  | 0.0105 |
| VASP | r2scan+rvv10 (spin) | 500 | Cs2O4 | 20.063 | 30 | −81.58104 |  | 0.0062 |
| VASP | r2scan+rvv10 (spin) | 500 | Cs1O2 | 20.063 | 58 | −40.76601 |  | 0.0119 |
| VASP | r2scan+rvv10 (spin) | 500 | Cs2O4 | 20.063 | 35 | −81.51923 |  | 0.0026 |
| VASP | r2scan+rvv10 (spin) | 500 | Cs1O2 | 20.063 | 58 | −40.76519 |  | 0.0124 |
| VASP | r2scan+rvv10 (spin) | 500 | Cs2O4 | 20.063 | 30 | −81.24784 |  | 0.0744 |
| VASP | r2scan+rvv10 (spin) | 500 | Cs2O4 | 20.063 | 45 | −81.31361 |  | 0.0591 |
| VASP | r2scan+rvv10 (spin) | 600 | Cs2O4 | 20.063 | 38 | −81.58269 | 0.084 | 0.0047 |
| VASP | r2scan+rvv10 (spin) | 500 | Na2Sb2O6 | 13.012 | 10 | −110.12953 |  | 0.0407 |
| VASP | r2scan+rvv10 | 600 | Na2Sb2O6 | 12.789 | 5 | −110.14362 | −0.093 | 0.0133 |
| VASP | r2scan+rvv10 | 600 | Na2Sb2O6 | 12.789 | 35 | −110.14468 | −0.091 | 0.0143 |
